# Phonons of S36 in DFT: Ca2Sn5I2O6

Calculated with VASP (r²SCAN+rVV10) and phonopy.

## The displacements

| Run | Atom | Displacement (Å) | Energy above the undisplaced cell (meV) | Restoring force over displacement (eV/Å²) | Electronic steps |
| --- | --- | --- | --- | --- | --- |
| 1 | O 1 | −0.0200 0.0000 −0.0000 | 2.64 | 8.806 | 15 |
| 2 | O 1 | 0.0001 0.0000 −0.0200 | 4.10 | 15.729 | 15 |
| 3 | O 1 | 0.0000 −0.0200 0.0000 | 2.42 | 6.912 | 15 |
| 4 | O 3 | −0.0200 0.0000 −0.0000 | 3.51 | 12.666 | 24 |
| 5 | O 3 | 0.0001 0.0000 −0.0200 | 2.56 | 8.430 | 18 |
| 6 | O 3 | 0.0000 −0.0200 0.0000 | 2.19 | 7.693 | 15 |
| 7 | O 9 | −0.0200 0.0000 −0.0000 | 3.08 | 10.794 | 14 |
| 8 | O 9 | 0.0001 0.0000 −0.0200 | 3.10 | 11.561 | 11 |
| 9 | O 9 | 0.0000 −0.0200 0.0000 | 2.08 | 6.083 | 40 |
| 10 | Ca 25 | −0.0200 0.0000 −0.0000 | 2.30 | 7.496 | 18 |
| 11 | Ca 25 | 0.0001 0.0000 −0.0200 | 2.33 | 6.835 | 12 |
| 12 | Ca 25 | 0.0000 −0.0200 0.0000 | 2.18 | 6.512 | 14 |
| 13 | Sn 33 | −0.0200 0.0000 −0.0000 | 2.90 | 10.024 | 16 |
| 14 | Sn 33 | 0.0001 0.0000 −0.0200 | 3.35 | 13.162 | 17 |
| 15 | Sn 33 | 0.0000 −0.0200 0.0000 | 4.15 | 14.677 | 22 |
| 16 | Sn 35 | −0.0200 0.0000 −0.0000 | 2.60 | 9.291 | 18 |
| 17 | Sn 35 | 0.0001 0.0000 −0.0200 | 4.99 | 19.405 | 25 |
| 18 | Sn 35 | 0.0000 −0.0200 0.0000 | 4.03 | 13.746 | 17 |
| 19 | Sn 49 | −0.0104 −0.0171 −0.0000 | 2.34 | 5.715 | 21 |
| 20 | Sn 49 | 0.0001 0.0000 −0.0200 | 0.65 | 3.156 | 17 |
| 21 | I 53 | −0.0104 −0.0171 −0.0000 | 1.23 | 2.000 | 16 |
| 22 | I 53 | 0.0001 0.0000 −0.0200 | 0.85 | 2.971 | 13 |
| 23 | I 55 | −0.0104 −0.0171 −0.0000 | 1.34 | 2.347 | 21 |
| 24 | I 55 | 0.0001 0.0000 −0.0200 | 0.34 | 2.897 | 15 |
| 25 | O 1 | 0.0200 0.0000 0.0000 | 2.63 | 8.830 | 16 |
| 26 | O 1 | −0.0001 0.0000 0.0200 | 4.13 | 16.608 | 15 |
| 27 | O 1 | 0.0000 0.0200 0.0000 | 2.07 | 6.996 | 18 |
| 28 | O 3 | 0.0200 0.0000 0.0000 | 3.40 | 12.751 | 16 |
| 29 | O 3 | −0.0001 0.0000 0.0200 | 2.65 | 8.509 | 12 |
| 30 | O 3 | 0.0000 0.0200 0.0000 | 2.65 | 7.564 | 15 |
| 31 | O 9 | 0.0200 0.0000 0.0000 | 3.06 | 10.845 | 19 |
| 32 | O 9 | −0.0001 0.0000 0.0200 | 3.43 | 12.009 | 14 |
| 33 | O 9 | 0.0000 0.0200 0.0000 | 2.17 | 6.134 | 43 |
| 34 | Ca 25 | 0.0200 0.0000 0.0000 | 2.40 | 7.468 | 22 |
| 35 | Ca 25 | −0.0001 0.0000 0.0200 | 2.17 | 6.679 | 15 |
| 36 | Ca 25 | 0.0000 0.0200 0.0000 | 2.18 | 6.243 | 15 |
| 37 | Sn 33 | 0.0200 0.0000 0.0000 | 2.97 | 10.195 | 20 |
| 38 | Sn 33 | −0.0001 0.0000 0.0200 | 3.87 | 13.794 | 13 |
| 39 | Sn 33 | 0.0000 0.0200 0.0000 | 3.44 | 14.321 | 20 |
| 40 | Sn 35 | 0.0200 0.0000 0.0000 | 2.89 | 9.554 | 17 |
| 41 | Sn 35 | −0.0001 0.0000 0.0200 | 4.39 | 18.349 | 19 |
| 42 | Sn 35 | 0.0000 0.0200 0.0000 | 3.49 | 14.788 | 21 |
| 43 | Sn 49 | 0.0104 0.0171 0.0000 | 1.66 | 5.375 | 14 |
| 44 | Sn 49 | −0.0001 0.0000 0.0200 | 0.63 | 3.066 | 14 |
| 45 | I 53 | 0.0104 0.0171 0.0000 | 1.35 | 1.999 | 15 |
| 46 | I 53 | −0.0001 0.0000 0.0200 | 0.40 | 2.948 | 15 |
| 47 | I 55 | 0.0104 0.0171 0.0000 | 1.42 | 2.350 | 16 |
| 48 | I 55 | −0.0001 0.0000 0.0200 | 0.94 | 2.997 | 15 |

## The run that the report quotes

```
DAV:  19    -0.101794598816E+04    0.13063E-04   -0.10394E-04  9008   0.141E-01    0.716E-02
DAV:  20    -0.101794597553E+04    0.12635E-04   -0.28765E-05  7576   0.132E-01    0.538E-02
DAV:  21    -0.101794593797E+04    0.37558E-04   -0.73715E-06  4640   0.642E-02    0.404E-02
DAV:  22    -0.101794592827E+04    0.96998E-05   -0.33473E-06  4112   0.470E-02    0.375E-02
DAV:  23    -0.101794593351E+04   -0.52345E-05   -0.10388E-05  5024   0.573E-02    0.281E-02
DAV:  24    -0.101794594180E+04   -0.82948E-05   -0.12670E-05  5536   0.402E-02    0.188E-02
DAV:  25    -0.101794594286E+04   -0.10561E-05   -0.37950E-06  4144   0.180E-02
   1 F= -.10179459E+04 E0= -.10179459E+04  d E =-.418686E-29
```

```
  FREE ENERGIE OF THE ION-ELECTRON SYSTEM (eV)
  ---------------------------------------------------
  free  energy   TOTEN  =     -1017.94594286 eV

  energy  without entropy=    -1017.94594286  energy(sigma->0) =    -1017.94594286
 POSITION                                       TOTAL-FORCE (eV/Angst)
 -----------------------------------------------------------------------------------
     -2.98707     -6.55067    -10.23010         0.000857     -0.093546     -0.212305
     -7.00482     -6.55067    -10.23986        -0.000981      0.003360     -0.008930
     -0.98664     -6.29214     -4.83787         0.010116     -0.008096      0.005523
     -5.00440     -6.29214     -4.84763        -0.004762     -0.008138      0.006067
     -2.99846    -12.86691     -6.51116        -0.004028     -0.009465      0.002052
     -7.01621    -12.86691     -6.52092        -0.003206     -0.012358      0.001432
     -0.99803    -13.12544     -1.11893         0.000666      0.003800      0.001275
     -5.01579    -13.12544     -1.12870         0.000523      0.003355      0.001820
     -0.97962    -13.10994     -8.23082         0.002342     -0.003438     -0.007796
     -4.99737    -13.10994     -8.24058         0.000176     -0.002901     -0.007784
     -0.98664     -0.28264     -4.83787         0.004253      0.010814     -0.000947
     -5.00440     -0.28264     -4.84763         0.003772      0.009806     -0.001521
     -2.98707     -0.02410    -10.23010        -0.000646     -0.005207     -0.001898
     -7.00482     -0.02410    -10.23986        -0.000569     -0.006925     -0.001430
     -3.00548     -0.03961     -3.11821        -0.001043      0.000983      0.006177
     -7.02324     -0.03961     -3.12797        -0.001230      0.002418      0.006920
     -0.97962     -6.61438     -8.23082         0.008590      0.001145     -0.035078
     -4.99737     -6.61438     -8.24058        -0.005489      0.000847     -0.036938
     -0.99803     -6.59888     -1.11893        -0.004702     -0.001586      0.011805
     -5.01579     -6.59888     -1.12870         0.006502     -0.001527      0.011816
     -2.99846     -6.85741     -6.51116        -0.003351      0.021092     -0.013128
     -7.01621     -6.85741     -6.52092        -0.002998      0.016190      0.000328
     -3.00548     -6.53517     -3.11821        -0.000969     -0.002032      0.015360
     -7.02324     -6.53517     -3.12797        -0.000930     -0.002400      0.010932
     -0.97871     -7.66696    -10.42660         0.028736     -0.017415     -0.001153
     -4.99647     -7.66696    -10.43637        -0.028370     -0.018009     -0.001259
     -3.00639     -5.48258     -0.92243        -0.000138      0.005032     -0.037194
     -7.02414     -5.48258     -0.93219        -0.000514     -0.000847     -0.007020
     -0.97871    -12.05736    -10.42660         0.000192     -0.000028      0.004566
     -4.99647    -12.05736    -10.43637         0.000260      0.000101      0.004617
     -3.00639     -1.09219     -0.92243        -0.000122      0.002811     -0.005548
     -7.02414     -1.09219     -0.93219        -0.000373      0.003180     -0.006752
     -3.01371     -5.39431     -4.87677        -0.002000     -0.008152     -0.061154
     -7.03147     -5.39431     -4.88653        -0.001235      0.009387     -0.014383
     -3.00968     -5.69746     -8.42828         0.000051      0.134178      0.398569
     -7.02750     -5.69746     -8.41805        -0.004405      0.008635      0.021413
     -0.97139     -7.75523     -6.47226        -0.036790      0.006342      0.007249
     -4.98914     -7.75523     -6.48202         0.041879      0.009146      0.006473
     -0.97536     -7.45208     -2.94075         0.004178     -0.016548     -0.021492
     -4.99311     -7.45208     -2.95051         0.005978     -0.016423     -0.021961
     -3.00974     -0.87731     -8.40828        -0.005486     -0.016222      0.014735
     -7.02750     -0.87731     -8.41805        -0.004910     -0.013606      0.015272
     -3.01371     -1.18046     -4.87677        -0.000190     -0.013774     -0.013610
     -7.03147     -1.18046     -4.88653        -0.001773     -0.012976     -0.011566
     -0.97536    -12.27223     -2.94075         0.005253      0.016854     -0.014028
     -4.99311    -12.27223     -2.95051         0.004805      0.017049     -0.013401
     -0.97139    -11.96908     -6.47226         0.001440      0.014488      0.011339
     -4.98914    -11.96908     -6.48202         0.001015      0.014375      0.011120
     -2.05576     -3.28739     -6.89851         0.020093     -0.027509     -0.008203
     -6.07352     -3.28739     -6.90828         0.035216     -0.001413      0.003678
     -1.92934     -9.86216     -4.45052        -0.032155      0.002226     -0.005282
     -5.94709     -9.86216     -4.46028        -0.034159      0.002085     -0.005999
     -0.96662     -3.28739    -10.43214        -0.004174     -0.001149      0.008392
     -4.98437     -3.28739    -10.44190        -0.005815     -0.002436      0.010214
     -0.93846     -3.28739     -2.81326        -0.003147     -0.000337     -0.013849
     -4.95621     -3.28739     -2.82302        -0.004110      0.000201     -0.012776
     -3.01848     -9.86216     -0.91689         0.005621      0.002226     -0.010040
     -7.03624     -9.86216     -0.92665         0.005576      0.001214     -0.010682
     -3.04664     -9.86216     -8.53577         0.003474      0.001846      0.012563
     -7.06440     -9.86216     -8.54553         0.003209     -0.000724      0.013397
 -----------------------------------------------------------------------------------
    total drift:                               -0.000377     -0.000664      0.002184
```

## Frequencies at the wave vectors that the supercell holds, in THz

(0.500, 0.000, 0.000): 1.27 1.33 1.55 1.59 1.69 1.71 1.90 1.96 2.01 2.16 2.17 2.19 2.54 2.54 2.62 2.75 2.81 2.82 2.86 2.92 2.94 3.05 3.11 3.24 3.30 3.31 3.40 3.43 3.45 3.63 4.03 4.07 4.08 4.13 4.91 5.06 5.06 5.16 5.30 5.34 5.45 5.45 5.96 6.08 6.13 6.14 6.61 6.63 6.65 6.67 7.48 7.58 7.59 7.71 7.80 7.84 7.87 7.89 8.24 8.28 8.31 8.33 9.57 9.57 9.57 9.60 10.19 10.32 10.33 10.47 11.20 11.28 11.32 11.34 13.78 13.95 13.96 14.02 14.29 14.34 14.45 14.48 16.38 16.41 16.46 16.55 17.13 17.15 17.21 17.25
